# Piezoelectricity, polarisation and second harmonics: Ca9Ge4Kr5O27, polymorph S36

The nominal charges in Ca9Ge4Kr5O27 are Ca +2, Ge +4, Kr +4 and O -2.

## Strained cells

The point group 1 has no inversion centre, so a strain can polarise the crystal. The relaxed cell was strained in each of the six ways, in both senses, with the atoms held at their fractional places. Each cell gave its polarisation as a Berry phase, its stress and its forces, in r²SCAN+rVV10 in our DFT code, on a mesh of 7×5×3 k-points. Shears are engineering strains, and a positive stress is a tension. The phases are along the cell's three vectors, in cycles, and only their changes mean anything. For each cell our DFT code printed the axis, the mesh, and the electronic, ionic and total phases, and returned the stress in GPa, as xx, yy, zz, yz, xz and xy, and the forces in eV/Å:

```
strain xx +1%
b1 7×5×3 0.35836594 183.28255682 183.64092276
b2 7×5×3 -0.42568961 183.38993951 182.96424990
b3 7×5×3 -0.08588275 146.02389721 145.93801447
stress 1.6338 0.5191 0.4260 0.0141 0.0681 -0.0697
O1 0.00744 -0.20401 0.10307
O2 -0.03153 -0.00256 0.03415
O3 -0.18757 0.02726 -0.11728
O4 0.03451 -0.00287 -0.01478
O5 0.12157 -0.03353 0.08573
O6 -0.23770 -0.11738 0.09513
O7 -0.01246 0.01351 -0.01009
O8 -0.36990 0.31027 -0.10604
O9 0.00400 0.00086 -0.02684
O10 -0.01982 -0.03619 -0.01118
O11 -0.16965 0.12286 0.05664
O12 0.07934 -0.02767 0.01540
O13 0.03381 0.03340 -0.00637
O14 0.16854 -0.11547 -0.04528
O15 -0.18793 0.00368 -0.16380
O16 -0.06108 0.12611 0.03719
O17 0.35515 0.11072 -0.05320
O18 0.18564 0.00871 0.16726
O19 0.05600 -0.12013 -0.03564
O20 -0.01843 -0.01866 -0.01492
O21 -0.36134 0.08422 -0.00893
O22 0.05717 0.04767 -0.00616
O23 0.00453 -0.00223 -0.03521
O24 -0.02933 -0.04566 0.01079
O25 -0.02139 0.00395 0.02074
O26 0.17026 0.11329 -0.06404
O27 0.36932 -0.30768 0.10550
Ca1 0.04221 -0.02063 0.01233
Ca2 0.03747 -0.01428 0.04468
Ca3 -0.04204 0.00554 -0.00020
Ca4 0.01077 -0.00413 -0.02340
Ca5 -0.02796 -0.01023 -0.03851
Ca6 -0.05598 0.01424 -0.00627
Ca7 0.00373 -0.04097 -0.01348
Ca8 0.02734 0.07104 0.03652
Ca9 -0.02440 0.00520 0.00581
Ge1 0.06676 0.13127 -0.16501
Ge2 0.01722 -0.09282 0.14887
Ge3 0.02512 0.07553 0.10766
Ge4 -0.01414 -0.09006 -0.12362
Kr1 -0.00530 -0.00237 -0.00308
Kr2 0.00048 -0.00131 0.00326
Kr3 0.00108 -0.00281 0.00017
Kr4 -0.00043 0.00837 0.00748
Kr5 -0.00102 -0.00410 -0.00495

strain xx -1%
b1 7×5×3 0.36200528 183.28255682 183.64456210
b2 7×5×3 -0.42486246 183.38993951 182.96507705
b3 7×5×3 -0.08646578 146.02389721 145.93743143
stress -1.7355 -0.5608 -0.4644 -0.0143 -0.0799 0.0799
O1 -0.01467 0.21764 -0.10949
O2 0.03027 0.00122 -0.03469
O3 0.19629 -0.03116 0.12508
O4 -0.03480 0.00515 0.01419
O5 -0.12522 0.03681 -0.09149
O6 0.25586 0.12667 -0.10289
O7 0.01305 -0.01731 0.01086
O8 0.38512 -0.32867 0.11256
O9 0.00078 -0.00092 0.02795
O10 0.01848 0.03673 0.01223
O11 0.17991 -0.13334 -0.05834
O12 -0.08705 0.02795 -0.01837
O13 -0.03528 -0.03282 0.00691
O14 -0.17808 0.12585 0.04697
O15 0.20085 -0.00267 0.17730
O16 0.05949 -0.12543 -0.03659
O17 -0.37576 -0.11794 0.05545
O18 -0.19925 -0.01132 -0.18084
O19 -0.05443 0.11924 0.03450
O20 0.02173 0.02219 0.01614
O21 0.38991 -0.09290 0.01041
O22 -0.05512 -0.05146 0.00772
O23 -0.00144 0.00131 0.03558
O24 0.02558 0.04595 -0.01182
O25 0.01960 -0.00397 -0.02145
O26 -0.17919 -0.12224 0.06829
O27 -0.38421 0.32563 -0.11206
Ca1 -0.04438 0.02337 -0.01384
Ca2 -0.04132 0.01450 -0.04968
Ca3 0.04165 -0.00928 0.00193
Ca4 -0.01366 0.00512 0.02580
Ca5 0.03040 0.01334 0.04305
Ca6 0.06343 -0.01526 0.00964
Ca7 -0.00272 0.04468 0.01421
Ca8 -0.03001 -0.07396 -0.04080
Ca9 0.02561 -0.00626 -0.00596
Ge1 -0.07849 -0.14217 0.17961
Ge2 -0.01877 0.10442 -0.16202
Ge3 -0.02494 -0.08361 -0.11867
Ge4 0.01548 0.10235 0.13510
Kr1 0.00481 0.00277 0.00335
Kr2 -0.00080 0.00110 -0.00354
Kr3 -0.00069 0.00316 -0.00056
Kr4 0.00108 -0.00929 -0.00722
Kr5 0.00096 0.00482 0.00563

strain yy +1%
b1 7×5×3 0.36016996 183.28255682 183.64272678
b2 7×5×3 -0.42509872 183.38993951 182.96484079
b3 7×5×3 -0.08654133 146.02389721 145.93735588
stress 0.5177 1.8274 0.3769 -0.0406 -0.0283 -0.0137
O1 -0.00580 -0.24140 0.10367
O2 -0.00030 -0.03715 0.01008
O3 0.01417 -0.03465 -0.00153
O4 0.00090 0.02570 -0.01319
O5 -0.00909 0.02825 -0.02996
O6 -0.01632 -0.05509 0.00481
O7 0.10936 0.68861 -0.05627
O8 -0.26468 0.21806 -0.07567
O9 0.03475 -0.03127 -0.05407
O10 -0.14701 -0.60886 0.04554
O11 -0.04859 0.09019 0.04471
O12 -0.04862 0.34280 -0.11246
O13 0.14545 0.57981 -0.06017
O14 0.05848 -0.08709 -0.04462
O15 0.03133 0.06349 0.00194
O16 -0.27995 0.59843 0.17193
O17 0.05556 0.12204 -0.03993
O18 -0.03203 -0.04176 -0.01052
O19 0.27822 -0.60085 -0.17232
O20 -0.11206 -0.68498 0.04342
O21 -0.05647 0.10207 -0.01203
O22 0.09683 0.25019 0.06100
O23 0.13507 -0.33128 0.00772
O24 -0.07963 -0.25200 -0.04189
O25 -0.00802 -0.01983 0.00927
O26 0.07061 0.12286 -0.03570
O27 0.26212 -0.22434 0.07768
Ca1 0.02222 0.00512 -0.00833
Ca2 -0.00915 -0.02597 -0.00539
Ca3 -0.03275 -0.01522 0.02150
Ca4 -0.01608 -0.01367 -0.07054
Ca5 0.00476 0.03623 0.03748
Ca6 -0.00530 0.01042 0.01187
Ca7 -0.02232 0.03559 -0.06906
Ca8 0.01389 -0.00648 0.05916
Ca9 0.00372 0.02429 0.06949
Ge1 0.01883 -0.26751 0.12014
Ge2 -0.15017 0.20666 0.01683
Ge3 -0.16387 -0.13663 -0.04716
Ge4 0.14053 0.14930 0.03596
Kr1 0.00753 0.00915 0.00796
Kr2 0.00125 0.00637 0.00199
Kr3 -0.00069 0.00183 0.00025
Kr4 0.00097 -0.00686 0.00278
Kr5 0.00243 0.00543 -0.00625

strain yy -1%
b1 7×5×3 0.36026802 183.28255682 183.64282483
b2 7×5×3 -0.42549336 183.38993951 182.96444615
b3 7×5×3 -0.08581223 146.02389721 145.93808498
stress -0.5623 -1.9546 -0.4066 0.0455 0.0320 0.0060
O1 0.00404 0.24200 -0.10612
O2 0.00064 0.04084 -0.00834
O3 -0.01638 0.03838 -0.00140
O4 -0.00215 -0.02812 0.01232
O5 0.00981 -0.03276 0.03305
O6 0.01684 0.05578 -0.00352
O7 -0.12160 -0.74893 0.06143
O8 0.27677 -0.22194 0.07888
O9 -0.03561 0.03127 0.05498
O10 0.16162 0.65526 -0.05041
O11 0.04984 -0.09326 -0.04791
O12 0.05502 -0.37823 0.12671
O13 -0.16105 -0.62375 0.06631
O14 -0.06105 0.09063 0.04855
O15 -0.03595 -0.06934 -0.00376
O16 0.30150 -0.63116 -0.18486
O17 -0.05724 -0.12136 0.04005
O18 0.03650 0.04543 0.01345
O19 -0.29988 0.63460 0.18504
O20 0.12437 0.74437 -0.04832
O21 0.06080 -0.10211 0.01225
O22 -0.11089 -0.27001 -0.06933
O23 -0.15309 0.35806 -0.00907
O24 0.09065 0.27193 0.04928
O25 0.00862 0.02337 -0.00915
O26 -0.07489 -0.13004 0.03644
O27 -0.27383 0.22911 -0.08107
Ca1 -0.02163 -0.01053 0.00750
Ca2 0.01122 0.03048 0.00615
Ca3 0.03264 0.01896 -0.01987
Ca4 0.01848 0.01504 0.07394
Ca5 -0.00644 -0.04030 -0.04095
Ca6 0.00594 -0.01094 -0.01100
Ca7 0.02375 -0.03926 0.07428
Ca8 -0.01382 0.01310 -0.06337
Ca9 -0.00615 -0.02782 -0.07589
Ge1 -0.02177 0.30860 -0.13456
Ge2 0.17034 -0.23550 -0.01688
Ge3 0.18129 0.15793 0.05302
Ge4 -0.15442 -0.17239 -0.04100
Kr1 -0.00927 -0.01011 -0.00866
Kr2 -0.00165 -0.00762 -0.00212
Kr3 0.00131 -0.00206 -0.00041
Kr4 -0.00042 0.00778 -0.00228
Kr5 -0.00272 -0.00545 0.00673

strain zz +1%
b1 7×5×3 0.36096594 183.28255682 183.64352275
b2 7×5×3 -0.42547562 183.38993951 182.96446389
b3 7×5×3 -0.08581609 146.02389721 145.93808112
stress 0.4276 0.3773 1.1371 -0.0036 -0.0034 -0.0073
O1 -0.00018 -0.06232 0.02655
O2 -0.07065 -0.02226 0.25841
O3 -0.08244 0.00277 -0.12614
O4 0.06784 0.03164 -0.29980
O5 0.09968 -0.01366 0.12933
O6 -0.01887 -0.05127 0.02840
O7 -0.01076 -0.00945 -0.01795
O8 -0.03035 0.02743 -0.01025
O9 0.08049 -0.14010 -0.24522
O10 -0.01417 -0.00067 -0.01911
O11 -0.01013 0.00817 0.06434
O12 0.01841 -0.00048 -0.01071
O13 -0.00556 -0.01563 -0.03864
O14 0.00512 -0.00043 -0.07406
O15 -0.10032 -0.01514 -0.17227
O16 -0.02201 0.05160 0.01172
O17 0.01076 0.03051 0.02429
O18 0.08750 0.02464 0.15555
O19 0.02164 -0.04681 -0.02465
O20 0.01080 0.00172 -0.02231
O21 -0.00009 0.02076 0.03743
O22 0.01660 0.00180 -0.00587
O23 -0.01862 0.01467 -0.04236
O24 -0.01371 -0.00155 0.00406
O25 -0.07837 0.13191 0.29140
O26 0.03507 0.04842 -0.01849
O27 0.03401 -0.02712 0.00763
Ca1 -0.00036 -0.00780 -0.00799
Ca2 -0.00864 0.05553 -0.02132
Ca3 -0.00783 0.00047 0.00690
Ca4 0.01429 0.02829 -0.05605
Ca5 0.00453 -0.04921 0.06919
Ca6 0.01073 -0.01120 0.03069
Ca7 0.00067 -0.00615 -0.04521
Ca8 -0.00272 0.04304 0.08168
Ca9 -0.02209 -0.01512 0.06535
Ge1 -0.12419 0.15252 0.08692
Ge2 0.11931 -0.15761 -0.16222
Ge3 0.14871 0.03925 -0.14812
Ge4 -0.13766 -0.05612 0.18490
Kr1 -0.00458 -0.00278 0.00237
Kr2 -0.00140 -0.00349 0.00117
Kr3 -0.00055 0.00080 -0.00088
Kr4 -0.00123 -0.00228 -0.00467
Kr5 0.00137 0.00269 0.00609

strain zz -1%
b1 7×5×3 0.35940408 183.28255682 183.64196090
b2 7×5×3 -0.42505927 183.38993951 182.96488024
b3 7×5×3 -0.08652791 146.02389721 145.93736931
stress -0.4627 -0.4062 -1.2128 0.0091 0.0146 0.0073
O1 -0.00267 0.06181 -0.02534
O2 0.07995 0.02468 -0.28306
O3 0.08551 -0.00166 0.12912
O4 -0.07648 -0.03452 0.32856
O5 -0.10577 0.01216 -0.13592
O6 0.01798 0.05332 -0.02624
O7 0.01067 0.00626 0.01844
O8 0.03267 -0.02888 0.01083
O9 -0.08647 0.15429 0.25990
O10 0.01507 0.00266 0.01968
O11 0.00970 -0.00594 -0.06761
O12 -0.01922 -0.00072 0.01010
O13 0.00618 0.01448 0.04143
O14 -0.00466 -0.00140 0.07798
O15 0.10395 0.01616 0.17744
O16 0.02082 -0.04980 -0.00999
O17 -0.01003 -0.02926 -0.02727
O18 -0.09090 -0.02705 -0.15998
O19 -0.02081 0.04503 0.02366
O20 -0.01127 0.00187 0.02415
O21 0.00152 -0.02013 -0.03908
O22 -0.01946 -0.00138 0.00863
O23 0.02122 -0.01481 0.04308
O24 0.01496 -0.00169 -0.00695
O25 0.08691 -0.14702 -0.31458
O26 -0.03709 -0.05123 0.01684
O27 -0.03650 0.02822 -0.00780
Ca1 0.00091 0.00789 0.01080
Ca2 0.00867 -0.05943 0.02310
Ca3 0.00693 -0.00299 -0.00691
Ca4 -0.01518 -0.03139 0.05598
Ca5 -0.00477 0.05605 -0.07389
Ca6 -0.01206 0.01272 -0.03081
Ca7 -0.00135 0.00629 0.04305
Ca8 0.00430 -0.04489 -0.08233
Ca9 0.02283 0.01652 -0.06692
Ge1 0.13712 -0.16401 -0.10145
Ge2 -0.12977 0.17071 0.18865
Ge3 -0.16249 -0.04250 0.17338
Ge4 0.15271 0.06379 -0.21471
Kr1 0.00387 0.00287 -0.00195
Kr2 0.00123 0.00365 -0.00152
Kr3 0.00108 -0.00071 0.00039
Kr4 0.00194 0.00270 0.00606
Kr5 -0.00167 -0.00273 -0.00678

strain yz +2%
b1 7×5×3 0.35947741 183.28255682 183.64203422
b2 7×5×3 -0.42848751 183.38993951 182.96145200
b3 7×5×3 -0.08612316 146.02389721 145.93777406
stress 0.0102 -0.1105 -0.0332 0.8121 -0.0094 -0.0458
O1 0.00886 0.22852 -0.10427
O2 0.01666 0.05454 -0.05211
O3 0.08249 -0.01640 -0.00951
O4 -0.01749 -0.05340 0.07058
O5 -0.11006 -0.00605 -0.02464
O6 0.12876 0.03577 -0.08218
O7 -0.02325 -0.12471 -0.00789
O8 0.18531 -0.15077 0.05596
O9 0.14717 -0.11651 -0.28517
O10 0.01349 0.10151 -0.01471
O11 -0.03728 0.12261 0.03819
O12 -0.02778 -0.25642 0.06013
O13 0.00608 -0.11007 -0.01252
O14 0.04787 -0.12417 -0.03240
O15 -0.02067 -0.04684 -0.03792
O16 -0.16270 0.34584 0.10820
O17 -0.10407 -0.10025 0.04760
O18 0.03298 0.01698 0.05953
O19 0.16145 -0.35227 -0.09681
O20 0.00800 0.09991 -0.00670
O21 0.09487 -0.05492 0.02325
O22 -0.00608 0.09153 0.03871
O23 0.01697 0.00442 -0.03438
O24 0.00949 -0.07107 -0.03802
O25 -0.10460 0.05118 0.26478
O26 -0.10614 -0.08848 0.09191
O27 -0.18634 0.15370 -0.05602
Ca1 0.01042 -0.03177 -0.01815
Ca2 -0.05968 0.00567 0.12832
Ca3 -0.05637 0.03260 0.01366
Ca4 -0.01325 -0.13063 0.05423
Ca5 0.07247 0.07844 -0.10881
Ca6 0.00335 0.03187 -0.02580
Ca7 0.02178 -0.13315 0.00641
Ca8 -0.02015 0.11227 0.07853
Ca9 0.03449 0.13733 -0.02426
Ge1 -0.11096 0.23233 0.26193
Ge2 0.08946 0.03167 -0.28085
Ge3 -0.02802 -0.05139 0.10630
Ge4 0.00903 0.03456 -0.14337
Kr1 -0.01291 0.01667 -0.00773
Kr2 0.00450 0.00216 -0.00653
Kr3 -0.00244 0.00166 0.00191
Kr4 0.00616 0.00389 -0.00424
Kr5 -0.00181 -0.00839 0.00502

strain yz -2%
b1 7×5×3 0.36092312 183.28255682 183.64347994
b2 7×5×3 -0.42210875 183.38993951 182.96783076
b3 7×5×3 -0.08622453 146.02389721 145.93767268
stress -0.0465 0.0617 -0.0078 -0.8094 0.0196 0.0443
O1 -0.00906 -0.22685 0.10728
O2 -0.01670 -0.05728 0.05811
O3 -0.08381 0.02136 0.00887
O4 0.01676 0.05615 -0.07566
O5 0.10716 0.00126 0.02701
O6 -0.13034 -0.03390 0.08698
O7 0.02473 0.12676 0.00731
O8 -0.17979 0.14832 -0.05770
O9 -0.15553 0.13035 0.29768
O10 -0.01575 -0.10543 0.01776
O11 0.03510 -0.11880 -0.04233
O12 0.03162 0.24962 -0.05801
O13 -0.00400 0.11731 0.01335
O14 -0.04783 0.12043 0.03736
O15 0.01730 0.04754 0.03717
O16 0.16722 -0.35451 -0.10337
O17 0.10135 0.09945 -0.05130
O18 -0.02928 -0.01712 -0.05847
O19 -0.16603 0.35980 0.09328
O20 -0.00837 -0.10061 0.00916
O21 -0.09154 0.05617 -0.03035
O22 -0.00057 -0.08690 -0.03996
O23 -0.01522 -0.00412 0.03549
O24 -0.00667 0.06227 0.03940
O25 0.10939 -0.05926 -0.26861
O26 0.10081 0.08532 -0.09477
O27 0.18095 -0.15065 0.05793
Ca1 -0.00860 0.03042 0.02181
Ca2 0.05685 -0.01665 -0.12470
Ca3 0.05731 -0.03043 -0.01645
Ca4 0.01143 0.12446 -0.05095
Ca5 -0.07232 -0.07329 0.10326
Ca6 -0.00355 -0.03202 0.02553
Ca7 -0.02037 0.13134 -0.00116
Ca8 0.02052 -0.11417 -0.08390
Ca9 -0.03150 -0.13441 0.01704
Ge1 0.11721 -0.23696 -0.27958
Ge2 -0.08736 -0.01764 0.29044
Ge3 0.03139 0.05167 -0.09826
Ge4 -0.00949 -0.03266 0.13400
Kr1 0.01234 -0.01616 0.00572
Kr2 -0.00464 -0.00207 0.00535
Kr3 0.00315 -0.00174 -0.00212
Kr4 -0.00558 -0.00402 0.00489
Kr5 0.00137 0.00765 -0.00443

strain xz +2%
b1 7×5×3 0.35607046 183.28255682 183.63862728
b2 7×5×3 -0.42519821 183.38993951 182.96474130
b3 7×5×3 -0.08648586 146.02389721 145.93741135
stress 0.1073 -0.0787 -0.0479 -0.0138 0.9461 0.0599
O1 0.18554 0.01324 -0.00562
O2 0.08853 0.03162 -0.17984
O3 -0.23696 0.07497 -0.21395
O4 -0.04931 -0.02882 0.16380
O5 0.18427 -0.09216 0.22369
O6 0.22316 0.13700 -0.05700
O7 -0.02864 -0.07273 -0.02187
O8 -0.21511 0.18078 -0.06380
O9 -0.10861 0.17546 0.18296
O10 -0.02145 -0.01579 -0.02052
O11 0.10560 -0.03453 -0.03842
O12 0.03644 -0.04594 0.03174
O13 -0.00106 0.03414 0.00067
O14 -0.09164 0.04238 0.03020
O15 -0.35236 -0.00984 -0.22869
O16 0.08096 -0.17011 -0.04436
O17 -0.09715 -0.07786 0.02358
O18 0.35189 0.01405 0.22241
O19 -0.07541 0.17106 0.04429
O20 -0.01466 0.05753 0.01077
O21 -0.00625 0.05997 0.00743
O22 -0.01222 -0.00291 0.04476
O23 -0.04781 0.04277 -0.03482
O24 0.00955 -0.00164 -0.03532
O25 0.09331 -0.11786 -0.19314
O26 -0.15617 -0.12247 0.09851
O27 0.21489 -0.18235 0.07076
Ca1 0.04788 0.00160 -0.00019
Ca2 0.08483 -0.07640 -0.00539
Ca3 -0.01199 -0.04602 -0.00518
Ca4 -0.05272 0.00031 0.05279
Ca5 -0.08378 0.08797 -0.00930
Ca6 -0.02828 -0.00016 0.03848
Ca7 -0.05284 0.02863 -0.00053
Ca8 0.10789 -0.02535 -0.01415
Ca9 -0.00745 0.03001 -0.07670
Ge1 -0.31578 -0.12886 -0.26196
Ge2 0.27792 0.09249 0.25688
Ge3 0.19846 -0.05837 0.31636
Ge4 -0.22506 0.03971 -0.29399
Kr1 -0.00889 -0.01158 -0.01043
Kr2 0.00443 0.00478 -0.00265
Kr3 0.00280 -0.00289 -0.00168
Kr4 0.01305 0.00577 -0.00336
Kr5 -0.00975 -0.00159 0.00294

strain xz -2%
b1 7×5×3 0.36424658 183.28255682 183.64680340
b2 7×5×3 -0.42525712 183.38993951 182.96468239
b3 7×5×3 -0.08580821 146.02389721 145.93808900
stress -0.1890 0.0417 -0.0125 0.0152 -0.9564 -0.0569
O1 -0.18447 -0.01174 0.00808
O2 -0.08464 -0.03036 0.16235
O3 0.25924 -0.08118 0.23170
O4 0.04652 0.02958 -0.14932
O5 -0.20276 0.10151 -0.24403
O6 -0.21260 -0.12708 0.04999
O7 0.02892 0.06891 0.02380
O8 0.22050 -0.18564 0.06070
O9 0.10786 -0.17076 -0.16937
O10 0.02447 0.01516 0.02435
O11 -0.10611 0.03261 0.03634
O12 -0.04473 0.04698 -0.03619
O13 0.00239 -0.03217 0.00331
O14 0.09163 -0.04040 -0.02744
O15 0.37850 0.01616 0.25358
O16 -0.08206 0.17000 0.04647
O17 0.09685 0.07570 -0.02802
O18 -0.37801 -0.02338 -0.24577
O19 0.07668 -0.17139 -0.04523
O20 0.01373 -0.05329 -0.00830
O21 0.00469 -0.06202 -0.01215
O22 0.00925 0.00233 -0.04318
O23 0.05664 -0.04512 0.04409
O24 -0.00951 -0.00073 0.03275
O25 -0.09141 0.11490 0.17673
O26 0.14776 0.11578 -0.09119
O27 -0.22066 0.18787 -0.06758
Ca1 -0.04787 0.00172 0.00060
Ca2 -0.08067 0.07272 0.00322
Ca3 0.01044 0.04209 0.00519
Ca4 0.04926 -0.00339 -0.05021
Ca5 0.07837 -0.08274 0.01130
Ca6 0.03133 0.00148 -0.04338
Ca7 0.04770 -0.02473 -0.00434
Ca8 -0.10860 0.01542 0.00924
Ca9 0.01258 -0.02938 0.07560
Ge1 0.32729 0.11009 0.28047
Ge2 -0.29341 -0.07597 -0.26808
Ge3 -0.23260 0.05011 -0.32219
Ge4 0.25747 -0.02586 0.30145
Kr1 0.00901 0.01227 0.00959
Kr2 -0.00450 -0.00458 0.00192
Kr3 -0.00197 0.00303 0.00229
Kr4 -0.01206 -0.00675 0.00368
Kr5 0.00962 0.00222 -0.00276

strain xy +2%
b1 7×5×3 0.37377543 183.28255682 183.65633225
b2 7×5×3 -0.42165419 183.38993951 182.96828532
b3 7×5×3 -0.08583680 146.02389721 145.93806042
stress -0.1901 -0.0600 -0.0326 -0.0451 0.0591 1.1238
O1 -0.30022 0.00644 0.01065
O2 -0.01714 -0.01831 0.02824
O3 0.05003 -0.02405 0.09445
O4 0.00282 0.01569 -0.02725
O5 -0.07436 0.03482 -0.11998
O6 -0.23702 -0.06033 0.13065
O7 0.08778 0.27435 -0.02316
O8 0.66654 -0.55218 0.19176
O9 -0.01137 0.09046 0.17149
O10 -0.11837 -0.22896 0.00323
O11 0.28166 -0.16763 -0.04947
O12 -0.00940 -0.11163 -0.02765
O13 0.09417 0.27026 -0.00205
O14 -0.26753 0.17611 0.04742
O15 -0.00084 0.02098 -0.00506
O16 0.25935 -0.56311 -0.16303
O17 0.15930 0.06078 -0.06187
O18 0.02524 -0.02288 0.01479
O19 -0.24557 0.56706 0.16081
O20 -0.08904 -0.32299 0.02254
O21 0.14079 -0.07551 0.03681
O22 0.13938 0.23405 -0.01518
O23 -0.06257 0.31224 0.03410
O24 -0.12444 -0.18514 0.00824
O25 0.00650 -0.04093 -0.12589
O26 0.22214 0.14874 -0.11903
O27 -0.65913 0.54947 -0.19256
Ca1 -0.05942 0.04221 0.02010
Ca2 -0.03588 -0.04934 -0.07072
Ca3 0.03576 -0.05950 -0.05639
Ca4 -0.03687 -0.01364 -0.01636
Ca5 -0.02795 0.03443 0.08576
Ca6 0.03215 -0.00923 -0.00453
Ca7 -0.06624 -0.06482 0.03380
Ca8 0.10984 0.02277 -0.01230
Ca9 0.05403 -0.00780 0.04984
Ge1 0.25274 0.02216 -0.13460
Ge2 -0.14359 -0.29049 0.09923
Ge3 0.19379 -0.35163 -0.04087
Ge4 -0.22118 0.32167 0.02941
Kr1 -0.00623 0.01343 -0.01204
Kr2 -0.00266 0.00265 0.00495
Kr3 -0.00567 -0.00169 -0.00328
Kr4 0.01785 0.00004 0.00643
Kr5 -0.00910 0.00097 -0.00128

strain xy -2%
b1 7×5×3 0.34651094 183.28255682 183.62906776
b2 7×5×3 -0.42908401 183.38993951 182.96085550
b3 7×5×3 -0.08659580 146.02389721 145.93730141
stress 0.1091 -0.0204 -0.0036 0.0449 -0.0577 -1.1198
O1 0.29976 0.01506 -0.02303
O2 0.01784 0.02035 -0.02807
O3 -0.05054 0.02404 -0.09717
O4 -0.00347 -0.01611 0.02699
O5 0.07789 -0.03523 0.12205
O6 0.24263 0.06642 -0.13423
O7 -0.08056 -0.27854 0.02501
O8 -0.61312 0.51141 -0.17285
O9 0.01208 -0.09535 -0.17009
O10 0.11182 0.23734 -0.00482
O11 -0.26301 0.15362 0.04102
O12 0.00734 0.11303 0.03037
O13 -0.09224 -0.27528 0.00618
O14 0.24626 -0.16028 -0.03960
O15 -0.00468 -0.02749 0.00359
O16 -0.25172 0.52841 0.15205
O17 -0.17717 -0.07071 0.06635
O18 -0.01936 0.02862 -0.01321
O19 0.23809 -0.53274 -0.15028
O20 0.08573 0.32755 -0.02218
O21 -0.12261 0.06585 -0.03349
O22 -0.14825 -0.25655 0.01180
O23 0.05199 -0.29789 -0.03543
O24 0.12599 0.20260 -0.00772
O25 -0.00550 0.04590 0.12481
O26 -0.23822 -0.16482 0.12685
O27 0.60646 -0.51005 0.17394
Ca1 0.05558 -0.04574 -0.02213
Ca2 0.03315 0.05636 0.06821
Ca3 -0.02938 0.06155 0.06046
Ca4 0.03625 0.01512 0.02241
Ca5 0.03352 -0.03327 -0.08451
Ca6 -0.03075 0.00885 0.00628
Ca7 0.06703 0.06951 -0.02837
Ca8 -0.11188 -0.03012 0.00809
Ca9 -0.05317 0.00179 -0.05627
Ge1 -0.26167 -0.02906 0.13361
Ge2 0.16777 0.28648 -0.10558
Ge3 -0.15706 0.35191 0.03917
Ge4 0.19138 -0.31532 -0.02500
Kr1 0.00539 -0.01562 0.01248
Kr2 0.00218 -0.00239 -0.00586
Kr3 0.00633 0.00240 0.00245
Kr4 -0.01744 -0.00028 -0.00611
Kr5 0.00938 -0.00138 0.00195
```

A change of one cycle is a polarisation of one electron's charge times that vector over the volume. For the strain xy the phases change by 0.02726, 0.00743, 0.00076 over 4%. Multiplying by the unstrained vectors, dividing by 800.05 Å³ and by the strain, and taking 1 e/Å² as 16.022 C/m² gives 0.078, 0.030, 0.008 C/m² along x, y and z. Here and below a 3×6 matrix has the polarisation along x, y and z as rows and the strains xx, yy, zz, yz, xz and xy as columns. With the atoms held, and averaged over the symmetry, the piezoelectric tensor e in C/m² is:

```
-0.021   0.000   0.009  -0.003  -0.023   0.078
-0.009   0.005  -0.006  -0.027   0.001   0.030
 0.009  -0.012   0.012   0.001  -0.006   0.008
```

The mode at 3 cm⁻¹ (A) can't be told from zero, as the noise in the force constants is worth up to 14 cm⁻¹ there.

The atoms' shifts under a strain go as the inverse of the force constants, so with such a mode they aren't defined, and the relaxed tensor isn't given.

The log of the vibrations tells of the spins.

## Polarisation

The point group 1 is polar. A polarisation has a meaning only against a non-polar reference, and the nearest centrosymmetric arrangement that was found in this cell needs an atom to move by 3.52 Å, so none is given.

## Second harmonics

The second-harmonic coefficients weren't calculated, since third-order perturbation theory was used only without spin.

The error bars are numerical, and rounded up. They leave out the functional's own error, which is usually the larger, and all effects of temperature.

```
Our DFT code, r²SCAN+rVV10 with spin, the stress and forces of a strained cell: 45 atoms (P1 at rest), 7×5×3 k-points, 500 eV, 62 s (median of 12 runs) on one NVIDIA GB200 GPU
```

## Limits

All values are at 0 K, for a single domain.
